# Phonons of K2Sb4O11 in DFT: K2TlAgHg2Sb6O18

Calculated with VASP (r²SCAN+rVV10) and phonopy.

## The displacements

| Run | Atom | Displacement (Å) | Energy above the undisplaced cell (meV) | Restoring force over displacement (eV/Å²) | Electronic steps |
| --- | --- | --- | --- | --- | --- |
| 1 | O 1 | 0.0186 −0.0073 0.0000 | 3.88 | 17.444 | 13 |
| 2 | O 1 | −0.0011 0.0145 0.0137 | 2.29 | 9.830 | 12 |
| 3 | O 1 | −0.0011 −0.0145 0.0137 | 4.45 | 22.719 | 15 |
| 4 | O 3 | 0.0186 −0.0073 0.0000 | 0.80 | 5.975 | 15 |
| 5 | O 3 | −0.0011 0.0145 0.0137 | 4.67 | 22.776 | 12 |
| 6 | O 3 | −0.0011 −0.0145 0.0137 | 2.04 | 9.865 | 12 |
| 7 | O 9 | 0.0186 −0.0073 0.0000 | 3.78 | 16.420 | 12 |
| 8 | O 9 | −0.0011 0.0145 0.0137 | 1.94 | 8.334 | 13 |
| 9 | O 9 | −0.0011 −0.0145 0.0137 | 3.38 | 15.897 | 13 |
| 10 | O 11 | 0.0186 −0.0073 0.0000 | 3.16 | 18.607 | 13 |
| 11 | O 11 | −0.0011 0.0145 0.0137 | 2.79 | 15.488 | 13 |
| 12 | O 11 | −0.0011 −0.0145 0.0137 | 1.38 | 8.304 | 13 |
| 13 | O 17 | 0.0186 −0.0073 0.0000 | 2.77 | 14.464 | 13 |
| 14 | O 17 | −0.0011 0.0145 0.0137 | 2.55 | 14.518 | 12 |
| 15 | O 17 | −0.0011 −0.0145 0.0137 | 3.16 | 12.772 | 13 |
| 16 | O 19 | 0.0186 −0.0073 0.0000 | 3.72 | 15.542 | 13 |
| 17 | O 19 | −0.0011 0.0145 0.0137 | 1.96 | 12.540 | 12 |
| 18 | O 19 | −0.0011 −0.0145 0.0137 | 3.38 | 15.474 | 14 |
| 19 | O 25 | 0.0186 −0.0073 0.0000 | 3.57 | 16.921 | 13 |
| 20 | O 25 | −0.0011 0.0145 0.0137 | 2.27 | 12.982 | 13 |
| 21 | O 25 | −0.0011 −0.0145 0.0137 | 2.91 | 13.304 | 13 |
| 22 | O 29 | 0.0186 −0.0073 0.0000 | 1.25 | 8.271 | 12 |
| 23 | O 29 | −0.0011 0.0145 0.0137 | 4.40 | 23.740 | 16 |
| 24 | O 29 | −0.0011 −0.0145 0.0137 | 4.72 | 23.693 | 18 |
| 25 | O 33 | 0.0186 −0.0073 0.0000 | 2.66 | 11.098 | 12 |
| 26 | O 33 | −0.0011 0.0145 0.0137 | 3.56 | 18.287 | 12 |
| 27 | O 33 | −0.0011 −0.0145 0.0137 | 3.49 | 18.327 | 15 |
| 28 | O 37 | 0.0186 −0.0073 0.0000 | 3.54 | 19.103 | 13 |
| 29 | O 37 | −0.0011 0.0145 0.0137 | 4.19 | 20.368 | 12 |
| 30 | O 37 | −0.0011 −0.0145 0.0137 | 4.37 | 20.343 | 12 |
| 31 | O 41 | 0.0186 −0.0073 0.0000 | 3.90 | 19.605 | 13 |
| 32 | O 41 | −0.0011 0.0145 0.0137 | 2.14 | 12.247 | 12 |
| 33 | O 41 | −0.0011 −0.0145 0.0137 | 2.01 | 12.249 | 12 |
| 34 | K 45 | 0.0186 −0.0073 0.0000 | 0.24 | 1.239 | 12 |
| 35 | K 45 | −0.0011 0.0145 0.0137 | 0.19 | 1.150 | 12 |
| 36 | K 45 | −0.0011 −0.0145 0.0137 | 0.16 | 1.107 | 12 |
| 37 | K 49 | 0.0186 −0.0073 0.0000 | 0.32 | 1.120 | 15 |
| 38 | K 49 | −0.0011 0.0145 0.0137 | 0.06 | 0.810 | 14 |
| 39 | K 49 | −0.0011 −0.0145 0.0137 | 0.04 | 0.809 | 13 |
| 40 | Sb 53 | 0.0186 −0.0073 0.0000 | 7.85 | 39.899 | 14 |
| 41 | Sb 53 | −0.0011 0.0145 0.0137 | 6.95 | 35.546 | 11 |
| 42 | Sb 53 | −0.0011 −0.0145 0.0137 | 6.76 | 36.027 | 12 |
| 43 | Sb 57 | 0.0186 −0.0073 0.0000 | 7.76 | 39.774 | 12 |
| 44 | Sb 57 | −0.0011 0.0145 0.0137 | 7.19 | 34.842 | 13 |
| 45 | Sb 57 | −0.0011 −0.0145 0.0137 | 7.03 | 35.087 | 11 |
| 46 | Sb 61 | 0.0186 −0.0073 0.0000 | 7.85 | 39.156 | 14 |
| 47 | Sb 61 | −0.0011 0.0145 0.0137 | 6.72 | 32.622 | 13 |
| 48 | Sb 61 | −0.0011 −0.0145 0.0137 | 7.74 | 39.986 | 12 |
| 49 | Sb 63 | 0.0186 −0.0073 0.0000 | 7.99 | 40.442 | 21 |
| 50 | Sb 63 | −0.0011 0.0145 0.0137 | 8.18 | 39.958 | 22 |
| 51 | Sb 63 | −0.0011 −0.0145 0.0137 | 6.54 | 32.786 | 15 |
| 52 | O 1 | −0.0186 0.0073 −0.0000 | 3.26 | 18.277 | 13 |
| 53 | O 1 | 0.0011 −0.0145 −0.0137 | 1.66 | 9.774 | 13 |
| 54 | O 1 | 0.0011 0.0145 −0.0137 | 4.64 | 22.697 | 11 |
| 55 | O 3 | −0.0186 0.0073 −0.0000 | 1.57 | 5.929 | 17 |
| 56 | O 3 | 0.0011 −0.0145 −0.0137 | 4.43 | 22.776 | 14 |
| 57 | O 3 | 0.0011 0.0145 −0.0137 | 1.94 | 9.924 | 14 |
| 58 | O 9 | −0.0186 0.0073 −0.0000 | 2.91 | 16.990 | 12 |
| 59 | O 9 | 0.0011 −0.0145 −0.0137 | 1.38 | 8.389 | 18 |
| 60 | O 9 | 0.0011 0.0145 −0.0137 | 2.91 | 15.555 | 12 |
| 61 | O 11 | −0.0186 0.0073 −0.0000 | 4.03 | 17.372 | 13 |
| 62 | O 11 | 0.0011 −0.0145 −0.0137 | 3.51 | 15.966 | 12 |
| 63 | O 11 | 0.0011 0.0145 −0.0137 | 1.96 | 8.367 | 12 |
| 64 | O 17 | −0.0186 0.0073 −0.0000 | 3.13 | 15.125 | 15 |
| 65 | O 17 | 0.0011 −0.0145 −0.0137 | 3.43 | 15.458 | 12 |
| 66 | O 17 | 0.0011 0.0145 −0.0137 | 1.92 | 12.552 | 13 |
| 67 | O 19 | −0.0186 0.0073 −0.0000 | 2.33 | 14.746 | 12 |
| 68 | O 19 | 0.0011 −0.0145 −0.0137 | 3.11 | 12.855 | 12 |
| 69 | O 19 | 0.0011 0.0145 −0.0137 | 2.63 | 14.585 | 12 |
| 70 | O 25 | −0.0186 0.0073 −0.0000 | 3.03 | 16.031 | 15 |
| 71 | O 25 | 0.0011 −0.0145 −0.0137 | 2.99 | 13.333 | 13 |
| 72 | O 25 | 0.0011 0.0145 −0.0137 | 2.34 | 12.924 | 12 |
| 73 | O 29 | −0.0186 0.0073 −0.0000 | 2.08 | 8.277 | 13 |
| 74 | O 29 | 0.0011 −0.0145 −0.0137 | 4.81 | 22.384 | 13 |
| 75 | O 29 | 0.0011 0.0145 −0.0137 | 4.48 | 22.375 | 13 |
| 76 | O 33 | −0.0186 0.0073 −0.0000 | 1.78 | 11.077 | 16 |
| 77 | O 33 | 0.0011 −0.0145 −0.0137 | 3.74 | 18.276 | 15 |
| 78 | O 33 | 0.0011 0.0145 −0.0137 | 3.81 | 18.218 | 19 |
| 79 | O 37 | −0.0186 0.0073 −0.0000 | 3.94 | 18.116 | 12 |
| 80 | O 37 | 0.0011 −0.0145 −0.0137 | 3.79 | 19.611 | 12 |
| 81 | O 37 | 0.0011 0.0145 −0.0137 | 3.57 | 19.661 | 17 |
| 82 | O 41 | −0.0186 0.0073 −0.0000 | 4.16 | 20.718 | 13 |
| 83 | O 41 | 0.0011 −0.0145 −0.0137 | 2.76 | 12.255 | 16 |
| 84 | O 41 | 0.0011 0.0145 −0.0137 | 2.88 | 12.236 | 13 |
| 85 | K 45 | −0.0186 0.0073 −0.0000 | 0.24 | 1.147 | 13 |
| 86 | K 45 | 0.0011 −0.0145 −0.0137 | 0.27 | 1.165 | 12 |
| 87 | K 45 | 0.0011 0.0145 −0.0137 | 0.29 | 1.067 | 12 |
| 88 | K 49 | −0.0186 0.0073 −0.0000 | 0.08 | 0.949 | 14 |
| 89 | K 49 | 0.0011 −0.0145 −0.0137 | 0.29 | 0.801 | 12 |
| 90 | K 49 | 0.0011 0.0145 −0.0137 | 0.28 | 0.848 | 13 |
| 91 | Sb 53 | −0.0186 0.0073 −0.0000 | 8.22 | 40.514 | 12 |
| 92 | Sb 53 | 0.0011 −0.0145 −0.0137 | 7.20 | 35.213 | 12 |
| 93 | Sb 53 | 0.0011 0.0145 −0.0137 | 7.37 | 34.700 | 14 |
| 94 | Sb 57 | −0.0186 0.0073 −0.0000 | 8.27 | 40.170 | 12 |
| 95 | Sb 57 | 0.0011 −0.0145 −0.0137 | 6.94 | 35.874 | 14 |
| 96 | Sb 57 | 0.0011 0.0145 −0.0137 | 6.96 | 35.241 | 12 |
| 97 | Sb 61 | −0.0186 0.0073 −0.0000 | 7.62 | 38.077 | 11 |
| 98 | Sb 61 | 0.0011 −0.0145 −0.0137 | 6.48 | 33.240 | 10 |
| 99 | Sb 61 | 0.0011 0.0145 −0.0137 | 8.26 | 39.897 | 10 |
| 100 | Sb 63 | −0.0186 0.0073 −0.0000 | 8.27 | 40.918 | 14 |
| 101 | Sb 63 | 0.0011 −0.0145 −0.0137 | 7.64 | 39.306 | 13 |
| 102 | Sb 63 | 0.0011 0.0145 −0.0137 | 6.57 | 33.071 | 16 |

## The run that the report quotes

```
DAV:   6    -0.839604808407E+03   -0.60969E-04   -0.20547E-02  1352   0.206E+00    0.396E-01
DAV:   7    -0.839604951873E+03   -0.14347E-03   -0.46457E-03  1408   0.823E-01    0.160E-01
DAV:   8    -0.839604985952E+03   -0.34079E-04   -0.10750E-03  1360   0.479E-01    0.704E-02
DAV:   9    -0.839605037453E+03   -0.51501E-04   -0.32825E-04  1376   0.331E-01    0.435E-02
DAV:  10    -0.839605065891E+03   -0.28437E-04   -0.14663E-04  1280   0.184E-01    0.164E-02
DAV:  11    -0.839605074275E+03   -0.83844E-05   -0.63731E-05  1000   0.119E-01    0.216E-02
DAV:  12    -0.839605076089E+03   -0.18137E-05   -0.12064E-05   712   0.466E-02
   1 F= -.83960508E+03 E0= -.83960508E+03  d E =-.811149E-22
```

```
  FREE ENERGIE OF THE ION-ELECTRON SYSTEM (eV)
  ---------------------------------------------------
  free  energy   TOTEN  =      -839.60507609 eV

  energy  without entropy=     -839.60507609  energy(sigma->0) =     -839.60507609
 POSITION                                       TOTAL-FORCE (eV/Angst)
 -----------------------------------------------------------------------------------
      2.16436      2.29178      4.89695        -0.165280      0.143236     -0.057008
      2.16436     -5.25791      4.89695        -0.028120     -0.012743     -0.011971
      6.98282     -1.48307      2.27609         0.031687      0.005920      0.006054
      6.42870     -1.48307      9.43122         0.025044     -0.000605     -0.006824
      6.42870     -6.06662      9.43122         0.047876      0.003775      0.029149
      6.42870      1.48307      9.43122         0.029411      0.012736      0.008033
      1.61024     -2.29178     12.05209        -0.090138     -0.030994     -0.012358
      2.16436     -2.29178      4.89695        -0.023777     -0.002492      0.001590
      4.69775      2.18826      5.96813        -0.000468     -0.004754     -0.005478
      4.69775     -5.36143      5.96813        -0.022287     -0.001986     -0.018301
      4.44943     -1.58658      1.20491         0.033210      0.003055      0.028064
      3.89531     -1.58658      8.36004         0.035978      0.000739      0.023148
      3.89531     -5.96311      8.36004         0.036946      0.001421      0.019171
      3.89531      1.58658      8.36004         0.030682      0.001403      0.023720
      4.14363     -2.18826     13.12327        -0.021697      0.002132     -0.018318
      4.69775     -2.18826      5.96813        -0.020129     -0.002405     -0.024333
      7.49707      1.93777      6.70881         0.033973      0.026338     -0.014502
      7.49707     -5.61192      6.70881         0.019976      0.032432     -0.002361
      1.09598     -1.83707      7.61937        -0.028179      0.036801      0.001210
      1.09598      5.71262      7.61937        -0.039397      0.025011      0.010340
      1.09598     -5.71262      7.61937        -0.022027     -0.039823     -0.002845
      1.09598      1.83707      7.61937        -0.042942     -0.021037      0.022099
      7.49707     -1.93778      6.70881         0.032553     -0.024737     -0.014917
      7.49707     -9.48747      6.70881         0.025442     -0.028881     -0.004924
     -0.83118     -2.47129     10.73270        -0.145304      0.157005     -0.046267
     -0.27706     -2.47129      3.57757        -0.005946      0.019255      0.000583
     -0.27706      2.47129      3.57757        -0.089560     -0.033520     -0.026801
     -0.83118      2.47129     10.73270         0.000498     -0.020975     -0.004472
      2.67734     -0.00000      6.06048         0.031282     -0.013693      0.020243
      2.67734     -7.54969      6.06048         0.027928      0.019604      0.015701
      5.91572     -3.77484      8.26769        -0.021639     -0.014432     -0.012094
      5.91572      3.77485      8.26769        -0.021975     -0.008591     -0.009396
      7.03638     -0.00000      4.57358        -0.000650      0.002445     -0.003852
      7.03638     -7.54969      4.57358        -0.022456     -0.002053      0.008337
      1.55668     -3.77484      9.75459        -0.096266      0.014592      0.087443
      1.55668      3.77485      9.75459         0.019752      0.003395     -0.005342
      5.90598      0.00000      7.13093         0.026633      0.003625     -0.020594
      5.90598     -7.54969      7.13093         0.020812      0.008582     -0.012518
      2.68708     -3.77485      7.19725        -0.012306     -0.007240      0.008053
      2.68708      3.77484      7.19725        -0.025483      0.008582      0.036553
     -0.00209      3.77485      6.03497        -0.060199      0.006450      0.036007
     -0.00209     -3.77484      6.03497        -0.005719     -0.004096      0.030005
      8.59515     -7.54969      8.29320        -0.021707      0.008283     -0.000495
      8.59515     -0.00000      8.29320         0.003609      0.004181     -0.046126
      4.39789      0.00000      3.59551        -0.011239      0.003965      0.005485
      3.84377      0.00000     10.75064        -0.003497     -0.003159      0.002776
      4.19517     -3.77485     10.73267        -0.021939     -0.001502      0.002286
      4.74929     -3.77485      3.57753        -0.000535      0.000314     -0.004278
     -0.17710     -0.00000      5.45318         0.001522     -0.001098      0.006963
     -0.73122     -0.00000     12.60831        -0.003296      0.009456      0.011351
      8.77016     -3.77484      8.87499         0.009412      0.006740     -0.011173
      9.32427     -3.77484      1.71986         0.009796     -0.001977     -0.006372
      1.05675      3.78210      4.25822         0.773536     -0.266670      0.110118
      1.07539     -3.77485      4.25826         0.014969     -0.006581      0.022821
      7.51767     -7.54969     10.06991        -0.150625     -0.029857     -0.124377
      7.51767      0.00000     10.06991        -0.007958      0.009494     -0.013242
      0.84807     -3.77485      7.97926         0.055436     -0.008198      0.023347
      0.84807      3.77484      7.97926         0.060519     -0.015490      0.023045
      7.74499      0.00000      6.34892        -0.064341      0.003019      0.059833
      7.74499     -7.54969      6.34892        -0.011619      0.003957     -0.000704
      2.32163     -1.82520     13.82745        -0.013742     -0.038226     -0.026048
      2.87575     -1.82520      6.67231        -0.014823     -0.004516      0.005892
      5.71731     -5.60005      7.65586        -0.013443     -0.002473     -0.023252
      5.71731      1.94964      7.65586        -0.023968     -0.001479     -0.015767
      6.27143     -1.94964      0.50073        -0.008347      0.007494     -0.018765
      5.71731     -1.94964      7.65586        -0.012019      0.014109      0.000035
      2.87575      1.82520      6.67231        -0.034261      0.037899     -0.076055
      2.87575     -5.72449      6.67231        -0.009182      0.008836      0.012676
 -----------------------------------------------------------------------------------
    total drift:                                0.003509     -0.001229     -0.002050
```

## Frequencies at the wave vectors that the supercell holds, in THz

(0.500, 0.500, 0.000): 1.16 1.18 1.31 1.62 1.91 2.02 2.12 2.32 2.42 2.50 2.50 2.53 2.71 2.71 2.83 2.90 3.19 3.23 3.69 3.86 3.88 4.13 4.16 4.68 4.89 4.89 5.22 5.38 5.40 5.55 5.71 5.93 6.04 6.19 6.38 6.40 6.49 6.65 7.26 7.29 7.45 7.55 7.79 8.01 8.31 8.41 8.88 9.05 9.27 9.52 9.56 9.71 9.75 10.39 10.50 10.93 11.25 11.41 11.51 11.54 13.10 13.25 13.49 13.51 14.15 14.72 15.11 15.14 15.75 15.76 15.88 15.99 16.14 16.51 16.66 16.67 16.91 17.18 17.39 17.43 17.76 17.86 18.07 18.65 18.65 18.85 19.22 19.22 19.38 19.46 19.66 21.00 21.48 21.52 21.94 22.57 23.43 23.54 24.69 24.83 25.72 25.75

Further known sources of error: the mesh of k-points or wave vectors.
